# Excerpts of the DFT runs: Ge2Bi3Sb3F32

Calculated with VASP (r²SCAN+rVV10).

The nominal charges in Ge2Bi3Sb3F32 are Ge +4, Bi +3, Sb +5 and F -1.

VASP, the last line of OSZICAR for every state that had DFT:
polymorph F2, state F2-1, 40 atoms: 1 F= -.46860745E+03 E0= -.46860745E+03  d E =-.905927E-47
    E0 / atoms = -468.60745 / 40 = -11.71519 eV
polymorph F1, state F1-1, 40 atoms: 1 F= -.46857972E+03 E0= -.46857972E+03  d E =-.210748E-59
    E0 / atoms = -468.57972 / 40 = -11.71449 eV
polymorph S4, state S4, 40 atoms: 1 F= -.46853511E+03 E0= -.46853511E+03  d E =-.295470E-83
    E0 / atoms = -468.53511 / 40 = -11.71338 eV
polymorph S6, state S6, 40 atoms: 1 F= -.46853522E+03 E0= -.46853522E+03  d E =-.168449E-38
    E0 / atoms = -468.53522 / 40 = -11.71338 eV
polymorph S7, state S7, 40 atoms: 1 F= -.46849835E+03 E0= -.46849835E+03  d E =-.446060E-51
    E0 / atoms = -468.49835 / 40 = -11.71246 eV
polymorph F3, state F3-1, 40 atoms: 1 F= -.46846734E+03 E0= -.46846734E+03  d E =-.130032E-37
    E0 / atoms = -468.46734 / 40 = -11.71168 eV
polymorph S5, state S5, 40 atoms: 1 F= -.46843627E+03 E0= -.46843627E+03  d E =-.164632E-65
    E0 / atoms = -468.43627 / 40 = -11.71091 eV
polymorph S8, state S8, 40 atoms: 1 F= -.46840212E+03 E0= -.46840212E+03  d E =-.385105E-55
    E0 / atoms = -468.40212 / 40 = -11.71005 eV
polymorph F2, state F2-2, 40 atoms: 1 F= -.46828489E+03 E0= -.46828489E+03  d E =-.960973E-33
    E0 / atoms = -468.28489 / 40 = -11.70712 eV
polymorph F3, state F3-2, 40 atoms: 1 F= -.46825000E+03 E0= -.46825000E+03  d E =-.135156E-45
    E0 / atoms = -468.25000 / 40 = -11.70625 eV
polymorph S10, state S10, 40 atoms: 1 F= -.46821954E+03 E0= -.46821954E+03  d E =-.234198E-23
    E0 / atoms = -468.21954 / 40 = -11.70549 eV
polymorph F1, state F1-2, 40 atoms: 1 F= -.46820515E+03 E0= -.46820515E+03  d E =-.446483-121
    E0 / atoms = -468.20515 / 40 = -11.70513 eV
polymorph S76, state S76, 40 atoms: 1 F= -.46816995E+03 E0= -.46816995E+03  d E =-.184483-159
    E0 / atoms = -468.16995 / 40 = -11.70425 eV
polymorph S30, state S30, 40 atoms: 1 F= -.46810540E+03 E0= -.46810540E+03  d E =-.210120E-30
    E0 / atoms = -468.10540 / 40 = -11.70263 eV
polymorph F1, state F1-SQS, 40 atoms: 1 F= -.46809482E+03 E0= -.46809482E+03  d E =-.392151E-61
    E0 / atoms = -468.09482 / 40 = -11.70237 eV
polymorph S38, state S38, 40 atoms: 1 F= -.46790623E+03 E0= -.46790623E+03  d E =-.252226E-54
    E0 / atoms = -467.90623 / 40 = -11.69766 eV
polymorph S227, state S227, 40 atoms: 1 F= -.46781004E+03 E0= -.46781004E+03  d E =-.291348E-93
    E0 / atoms = -467.81004 / 40 = -11.69525 eV
polymorph S802, state S802, 40 atoms: 1 F= -.46762240E+03 E0= -.46762240E+03  d E =-.768834E-26
    E0 / atoms = -467.62240 / 40 = -11.69056 eV
polymorph S883, state S883, 40 atoms: 1 F= -.46754116E+03 E0= -.46754116E+03  d E =-.793072E-15
    E0 / atoms = -467.54116 / 40 = -11.68853 eV
polymorph S344, state S344, 40 atoms: 1 F= -.46751866E+03 E0= -.46751866E+03  d E =-.215651E-97
    E0 / atoms = -467.51866 / 40 = -11.68797 eV
polymorph S980, state S980, 40 atoms: 1 F= -.46745297E+03 E0= -.46745297E+03  d E =-.106295-143
    E0 / atoms = -467.45297 / 40 = -11.68632 eV
polymorph S971, state S971, 40 atoms: 1 F= -.46676528E+03 E0= -.46676528E+03  d E =-.359927E-22
    E0 / atoms = -466.76528 / 40 = -11.66913 eV

VASP's OSZICAR for state F2-1:
       N       E                     dE             d eps       ncg     rms          rms(c)
DAV:   1    -0.468547383452E+03   -0.46855E+03   -0.56297E+00 16470   0.261E+01    0.333E+00
DAV:   2    -0.468570065994E+03   -0.22683E-01   -0.12386E+00 19560   0.100E+01    0.222E+00
DAV:   3    -0.468597628767E+03   -0.27563E-01   -0.34395E-01 19460   0.400E+00    0.267E+00
DAV:   4    -0.468603495676E+03   -0.58669E-02   -0.59658E-02 19600   0.123E+00    0.314E+00
DAV:   5    -0.468605146450E+03   -0.16508E-02   -0.79018E-03 19120   0.920E-01    0.204E+00
DAV:   6    -0.468606824234E+03   -0.16778E-02   -0.85893E-03 17270   0.625E-01    0.108E+00
DAV:   7    -0.468607060027E+03   -0.23579E-03   -0.27050E-03 19400   0.325E-01    0.927E-01
DAV:   8    -0.468607039534E+03    0.20493E-04   -0.44833E-04 18890   0.120E-01    0.997E-01
DAV:   9    -0.468607285360E+03   -0.24583E-03   -0.14813E-04 15200   0.153E-01    0.532E-01
DAV:  10    -0.468607377931E+03   -0.92571E-04   -0.62368E-05 12560   0.981E-02    0.358E-01
DAV:  11    -0.468607407887E+03   -0.29955E-04   -0.26369E-05 10030   0.901E-02    0.272E-01
DAV:  12    -0.468607419127E+03   -0.11240E-04   -0.16657E-05  8850   0.873E-02
   1 F= -.46860742E+03 E0= -.46860742E+03  d E =-.330509-108

VASP's OUTCAR for state F2-1, positions and forces, with the atoms in the order F F F F F F F F F F F F F F F F F F F F F F F F F F F F F F F F Ge Ge Sb Sb Sb Bi Bi Bi:
 POSITION                                       TOTAL-FORCE (eV/Angst)
 -----------------------------------------------------------------------------------
      9.85766      6.84724      1.78882         0.002543      0.010513      0.000384
      8.07870      0.71369      0.77346         0.006261     -0.001260      0.002310
     12.98683      7.23159      7.50130        -0.015970      0.005151     -0.017085
      6.43253      2.56359      0.50233        -0.012768      0.000506      0.011008
      7.15045      2.96525      4.01139        -0.001624      0.007461      0.002921
      6.04167      0.99732      2.73755        -0.006893     -0.006905     -0.003539
      5.23918      4.60034      4.78361        -0.010632      0.009658     -0.005232
      4.19720      2.70748      2.18478        -0.001994     -0.011914      0.003057
      9.67425      3.90196      6.84259        -0.004656      0.011728      0.013053
      2.40277      0.97855      2.43976         0.010882     -0.004134      0.006918
      7.18167      3.99732      6.35340        -0.000411     -0.005070     -0.005188
     11.20648      6.13874      5.74355         0.009617      0.015467      0.003791
      7.59828      7.01785      8.21909        -0.005907     -0.017958      0.014041
      2.46708      4.45751      0.54474         0.001323      0.001663      0.002491
      4.34106      0.66275      0.90374        -0.001592      0.002706      0.019440
      5.84219      2.23347      8.08282         0.007709      0.007358     -0.004811
     12.26196      4.12877      7.65627        -0.000484      0.017975     -0.017964
      4.90058      4.91837      0.93819        -0.015328      0.003927     -0.001752
     10.48617      8.65988      5.07705         0.006930     -0.006260      0.005562
      4.34643      7.27342      2.34966         0.007857     -0.004821     -0.003891
      8.52178      1.17885      6.82150         0.000872     -0.006501     -0.007848
     10.29452      7.84942      7.65311         0.018157      0.001772     -0.010218
      7.72311      7.85568      3.19650         0.000940      0.016742      0.000075
      9.04116      4.86489      4.45927        -0.019587     -0.001719     -0.000083
      8.62318      2.90199      1.68020         0.000129     -0.000095     -0.005204
     12.90868      8.09549      4.93879        -0.011399     -0.002477      0.004480
      6.90684      5.31699      2.83380         0.014724      0.002318      0.025055
      9.61577      2.29157      4.54272        -0.001744     -0.000774     -0.003664
      4.10975      1.64353      4.36530         0.000520      0.000299     -0.011963
      7.07518      6.47165      5.42174         0.007954     -0.011371      0.001431
     11.62866      1.91306      6.86625        -0.002595     -0.010688     -0.005456
     11.32041      5.01081      3.03421        -0.003480     -0.000489     -0.000378
      4.24388      0.92908      2.71222        -0.000897     -0.004864     -0.003313
     12.23081      2.55215      8.46973         0.015301      0.007204      0.009416
      7.13720      4.81003      4.60472         0.007851      0.005552     -0.010512
      3.32920      5.96517      1.38029         0.001995     -0.016472     -0.011425
     11.65462      7.88480      6.38946         0.001195     -0.010661      0.004814
     11.15006      3.62128      5.31579         0.008496      0.000142      0.005368
      8.37392      1.05885      3.13206        -0.002410     -0.004987      0.004594
      8.25510      3.00472      8.35605        -0.010885      0.001277     -0.010683
 -----------------------------------------------------------------------------------
    total drift:                               -0.031793      0.013417     -0.024578
